# Thermoelectric transport: Rb3Er2Cl3O12, polymorph S2

The nominal charges in Rb3Er2Cl3O12 are Rb +1, Er +3, Cl +5 and O -2.

Seebeck coefficient from the bands alone at 300 K, by net doping, for S2 with a gap of 0.13 eV, across which heat excites carriers that cancel in it, in μV/K (VASP, r²SCAN without spin–orbit coupling; BoltzTraP2; ± is the largest change with a tenth of the k-points left out)
| State | Carriers | 10¹⁸ per cm³ | 10¹⁹ | 10²⁰ | 10¹⁹, with the rate following the density of states |
| --- | --- | --- | --- | --- | --- |
| S2 | holes (too heavy for band transport) | +175 | +224 ± 1 | +178 | +241 |
| S2 | electrons (too heavy for band transport) | +162 | +75.4 ± 0.3 | −181 | +144 |

Spins
No Hubbard term is added. The moments were started parallel, which needn't be the lowest order, and the cell ended with 16.0 μB. That state is kept at every temperature. That parts the two spins' edges by 1 meV for holes and over 1.2 eV for electrons. Once heat disorders the moments both spins would count alike, which can double a band's effective density of states and add up to (k/e) ln 2 to the size of its Seebeck coefficient.

No power factor or zT
Neither is given for holes and electrons, since their scattering wasn't calculated.
